# Excerpts of the magnetic runs: BaEuZnBr6 (part 3 of 3)

These runs are our DFT code's, and start from VASP's structure. Unless another functional is named they are based on r²SCAN, with a Hubbard U where the polymorph has one.

The nominal charges in BaEuZnBr6 are Ba +2, Eu +2, Zn +2 and Br -1.

The order that is called the lowest from here on, polymorph S269
uu in 100/010/001

Heisenberg fit, E = −Σ J s·s′ over pairs of unit spins within 11.43 Å, polymorph S269: 27 orders, rms energy 0.617 meV, rms miss of an order that is left out 0.001 meV
pair   distance (Å)  pairs a cell  J (meV)  error (meV)
Eu–Eu  4.95–4.95     1             0.161    0.000
Eu–Eu  5.02–5.02     1             0.198    0.000
Eu–Eu  5.77–5.77     1             0.087    0.000
Eu–Eu  5.81–5.81     1             0.072    0.000
Eu–Eu  7.55–7.55     2             0.003    0.000
Eu–Eu  7.65–7.65     2             0.003    0.000
Eu–Eu  10.69–10.69   3             0.000    0.000
Eu–Eu  10.81–10.81   2             0.001    0.000
Eu–Eu  10.86–10.86   1             0.001    0.000
Eu–Eu  10.88–10.88   2             0.000    0.000
Eu–Eu  11.37–11.37   1             -0.000   0.000

Our DFT code, HSE06, polymorph S269, the lowest order, run in supercell 100/010/002
Crystal: 36 atoms, lattice volume = 1208.108 Å³
Magnetization: 28.0000 μB (176.0000 up, 148.0000 down)
Absolute magnetization: 28.4055 μB (∫|ρ↑−ρ↓|, with the PAW one-centre terms)
E sigma→0 (E₀):  -139076.687896 eV

Our DFT code, HSE06, polymorph S269, a rival (uudd in 100/010/002), run in supercell 100/010/002
Crystal: 36 atoms, lattice volume = 1208.108 Å³
Magnetization: 0.0000 μB (162.0000 up, 162.0000 down)
Absolute magnetization: 28.4047 μB (∫|ρ↑−ρ↓|, with the PAW one-centre terms)
E sigma→0 (E₀):  -139076.687893 eV

That rival above the lowest order, polymorph S269. It is the closest among the orders that fit one supercell with the lowest, kept their moments before the hybrid and differ from it in the fitted pairs' alignments. The hybrid's difference is rounded to a hundredth of a meV
functional  meV a primitive cell
r²SCAN+U    0.003
HSE06       0.000
other orders that lie below that rival in r²SCAN+U and weren't run in HSE06: 1, the nearest within 0.002 meV of the lowest

Classical Monte Carlo on the fitted couplings, without anisotropy, polymorph S269. The order parameter m is the root of the spins' share in their strongest wavevector, and the other columns are the largest cell's. χ is from the net moment's mean square with nothing subtracted, so in a cell with a net moment it grows with the cell
T (K)  m, 288 spins  m, 1200 spins  m, 3920 spins  C (k_B a spin)  χ (μB/T a spin)  net moment / saturation  wavevector
0.183  0.849         0.902          0.893          1.21            1.83e+05         0.893                    0 0 0
0.242  0.790         0.867          0.856          0.98            1.27e+05         0.856                    0 0 0
0.322  0.691         0.770          0.777          1.01            7.88e+04         0.777                    0 0 0
0.427  0.674         0.757          0.708          1.08            4.93e+04         0.708                    0 0 0
0.567  0.665         0.637          0.567          1.11            2.31e+04         0.556                    0 0 0
0.752  0.585         0.515          0.470          1.18            5.75e+03         0.316                    0 0 0.1
0.999  0.505         0.372          0.309          1.34            1e+03            0.147                    0 0 0.1
1.32   0.326         0.191          0.119          1.20            125              0.058                    0 0 0.1
1.76   0.232         0.132          0.082          0.63            36.6             0.035                    0 0 0.3
2.17   0.206         0.115          0.069          0.41            18               0.028                    0 0 0.3

Peaks in that Monte Carlo, polymorph S269
spins  peak of m's variance (K)  maximum of smoothed C (K)  its height (k_B a spin)
288    0.37                      1.07                       1.73
1200   0.49                      1.07                       1.68
3920   0.6                       0.93                       1.61
peak of m's variance for 8 sets of couplings drawn from the fit's errors, each cooled through half as many temperatures, 288 spins (K): 0.36, 0.36, 0.19, 0.2, 0.34, 0.32, 0.32, 0.33
their standard deviation (K): 0.07
m at the lowest temperature (0.0414 K), from the smallest cell to the largest: 0.965, 0.971, 0.976
the largest cell's strongest wavevector at the 38 temperatures below the peak: 0 0 0 at 38
its highest m there: 0.976

The lowest order after its own relaxation in r²SCAN+U+D4, polymorph S269
state         atoms  volume (Å³ an atom)  space group  E (eV)        gap (eV)  moments (μB)
lowest order  18     33.559               P1           -69691.65957  2.614     Eu +6.91,+6.91


Our DFT code, the lowest of the runs with spin–orbit coupling, polymorph S269. Fully relativistic potentials give this energy a zero of its own.
Magnetization: |M| = 13.9517 μB,  M = (+0.6236, +6.5531, +12.3011) μB
E sigma→0 (E₀):  -69581.274678 eV
--- Hubbard shell moments (per corrected site; Tr N in electrons; μ in μ_B) ---
  shell 0 (Eu): Tr N=7.0054  μ_S=(+0.3109, +3.2671, +6.1329)  μ_L=(+0.0002, +0.0037, +0.0069)  μ=(+0.3112, +3.2709, +6.1398)
  shell 1 (Eu): Tr N=7.0055  μ_S=(+0.3109, +3.2668, +6.1323)  μ_L=(+0.0005, +0.0035, +0.0068)  μ=(+0.3114, +3.2703, +6.1391)



Our DFT code, high-frequency dielectric tensor by linear response in HSE06, polymorph S269, and the hybrid's share of exact exchange
  3.190    0.033    0.023
  0.033    3.191   -0.035
  0.023   -0.035    3.236
3 / trace = 3 / 9.617 = 0.312
Our DFT code warned that the k-mesh looks too coarse for this response.

On the structure relaxed in r2SCAN+EpsX+D4, polymorph S269 (18 atoms, P1, 33.352 Å³ an atom). The gaps are between the points of a coarse k-mesh, and so are upper limits
method and order              E (eV)        gap (eV)  net moment (μB)  moments (μB)
r2SCAN+EpsX+D4, lowest order  -69677.35217  5.318     14.0             Eu +6.94,+6.94
HSE06+D4, lowest order        -69542.2623   3.38      14.0             Eu +6.92,+6.92

The lowest order's own cell after that relaxation, and its moments over 0.3 μB, polymorph S269
a =   7.5286  -0.0083  -0.0152  (Å; length 7.529)
b =   0.1000   7.6252   0.0341  (Å; length 7.626)
c =   1.7289   2.4362  10.4647  (Å; length 10.883)
element  fractional position   moment (μB)
Eu       0.5030 0.3032 0.1410  +6.94
Eu       0.0746 0.8014 0.1437  +6.94

Starting structure, polymorph S271, as r²SCAN+rVV10 relaxed it
atoms  volume (Å³ an atom)
36     32.508

Mean energy of the shell's filled levels (eV), polymorph S271, and the U at which r²SCAN+U meets HSE06: U in + (HSE06 − at U in) / (at U in + 1 − at U in)
element  measured from                       HSE06  at U in  at U in + 1  U (eV)
Eu       the mean of the filled Br p levels  3.043  2.461    1.96         2.84

Mean energy of the shell's filled levels (eV), polymorph S271, and the U at which r²SCAN+U meets HSE06: U in + (HSE06 − at U in) / (at U in + 1 − at U in)
element  measured from                       HSE06  at U in  at U in + 1  U (eV)
Eu       the mean of the filled Br p levels  3.043  3.038    2.539        2.83

U by element, polymorph S271. The U used comes from the state before the last search, as the mean over that element's sites, and the last column is how far it moves when recalculated in that search's lowest state
element  U used (eV)  from              change (eV)
Eu       2.84         matched to HSE06  -0.01

Occupation-matrix control in r²SCAN+U, polymorph S271, Eu with 7 electrons: 1 of 1 starts converged (its two orbital bases give 1 distinct high-spin filling), and the lowest 1 are listed
start                                              above lowest (eV an ion)  gap (eV)  moments (μB)
↑ x3 y3 z3 x(y2-z2) y(z2-x2) z(x2-y2) xyz, ↓ none  0.0000                    2.62      Eu |m| 6.93 to 6.93

The routes to the ground state at that U, polymorph S271. Each is named for its start, which the run is free to leave. The fillings tried have the nominal charge's count of electrons, or one within an electron of it. Where none of them beat the state that the search began with, an element's lowest filling is that state's
route                          E (eV)         gap (eV)  moments (μB)
lowest of all                  -139379.93969  2.615     Eu +6.93,+6.93,+6.93,+6.93
each element's lowest filling  -139379.93969  2.615     Eu +6.93,+6.93,+6.93,+6.93
Our code's search              -139373.08637  0.59      Eu +2.98,+4.96,+6.93,+6.93
U-ramping                      not converged            none

The state that goes on, after relaxation of the cell and atoms in r²SCAN+U+D4, polymorph S271
state      atoms  volume (Å³ an atom)  space group  E (eV)         gap (eV)  moments (μB)
filling 1  36     33.015               P1           -139383.16556  2.642     Eu +6.94,+6.93,+6.94,+6.94

The primitive cell to which the supercells and wavevectors below refer, and its spins, polymorph S271
a =   7.5005  -0.0000  -0.0076  (Å; length 7.500)
b =   0.0450   7.5610   0.0139  (Å; length 7.561)
c =   1.7363   0.3125  20.9565  (Å; length 21.031)
element  fractional position   moment (μB)
Eu       0.9111 0.7682 0.4125  +6.94
Eu       0.4095 0.2673 0.4112  +6.93
Eu       0.7851 0.5204 0.9115  +6.93
Eu       0.3672 0.7599 0.5843  +6.94

Collinear spin orders in r²SCAN+U, polymorph S271: the lowest 14 of 34, each against parallel spins in its own supercell (rows of the matrix on the primitive cell)
supercell    spins     above parallel (meV a primitive cell)  gap (eV)
100/010/002  uuuudddd  0.002                                  2.68
100/010/001  uudu      0.032                                  2.67
100/010/002  uududdud  0.034                                  2.68
100/020/001  uuuudddd  0.908                                  2.70
200/010/001  ududdudu  0.909                                  2.69
200/010/001  udddduuu  0.911                                  2.69
200/010/001  uuuudddd  0.934                                  2.69
200/010/001  uududdud  0.937                                  2.69
100/020/001  uududdud  0.939                                  2.70
100/020/001  uduududd  0.955                                  2.70
100/020/001  udduduud  0.984                                  2.70
101/011/002  uuuudddd  1.237                                  2.70
101/011/002  uududdud  1.239                                  2.70
101/011/002  ududdudu  1.256                                  2.70

The order that is called the lowest from here on, polymorph S271
uuuu in 100/010/001

Heisenberg fit, E = −Σ J s·s′ over pairs of unit spins within 11.53 Å, polymorph S271: 34 orders, rms energy 1.289 meV, rms miss of an order that is left out 0.037 meV
pair   distance (Å)  pairs a cell  J (meV)         error (meV)
Eu–Eu  5.17–5.17     1             0.143           0.005
Eu–Eu  5.22–5.24     3             0.161           0.003
Eu–Eu  5.30–5.33     3             0.141           0.003
Eu–Eu  5.36–5.36     1             0.144           0.006
Eu–Eu  7.50–7.50     4             0.005           0.001
Eu–Eu  7.56–7.56     4             0.001           0.001
Eu–Eu  7.97–7.97     1             0.005           0.004
Eu–Eu  8.03–8.03     1             0.005           0.004
Eu–Eu  9.11–9.15     4             not determined
Eu–Eu  9.17–9.21     4             not determined
Eu–Eu  9.76–9.78     2             not determined
Eu–Eu  10.60–10.62   5             not determined
Eu–Eu  10.68–10.68   4             not determined
Eu–Eu  10.80–10.80   1             not determined
Eu–Eu  10.85–10.85   1             not determined
Eu–Eu  11.31–11.35   2             not determined

Our DFT code, HSE06, polymorph S271, the lowest order, run in supercell 100/010/002
Crystal: 72 atoms, lattice volume = 2377.071 Å³
Magnetization: 56.0000 μB (352.0000 up, 296.0000 down)
Absolute magnetization: 56.7780 μB (∫|ρ↑−ρ↓|, with the PAW one-centre terms)
E sigma→0 (E₀):  -278152.965031 eV

Our DFT code, HSE06, polymorph S271, a rival (uuuudddd in 100/010/002), run in supercell 100/010/002
Crystal: 72 atoms, lattice volume = 2377.071 Å³
Magnetization: 0.0000 μB (324.0000 up, 324.0000 down)
Absolute magnetization: 56.7774 μB (∫|ρ↑−ρ↓|, with the PAW one-centre terms)
E sigma→0 (E₀):  -278152.965029 eV

That rival above the lowest order, polymorph S271. It is the closest among the orders that fit one supercell with the lowest, kept their moments before the hybrid and differ from it in the fitted pairs' alignments. The hybrid's difference is rounded to a hundredth of a meV
functional  meV a primitive cell
r²SCAN+U    0.002
HSE06       0.000

Classical Monte Carlo on the fitted couplings, without anisotropy, polymorph S271. Those that aren't determined keep the damped fit's own values. The order parameter m is the root of the spins' share in their strongest wavevector, and the other columns are the largest cell's. χ is from the net moment's mean square with nothing subtracted, so in a cell with a net moment it grows with the cell
T (K)  m, 288 spins  m, 1600 spins  m, 3136 spins  C (k_B a spin)  χ (μB/T a spin)  net moment / saturation  wavevector
0.133  0.723         0.566          0.787          0.96            2.95e+04         0.336                    0 0 0.25
0.176  0.730         0.676          0.595          0.80            5.84e+04         0.546                    0 0 0
0.233  0.797         0.609          0.545          0.78            3.04e+04         0.453                    0 0 0.25
0.31   0.764         0.611          0.638          0.68            1.83e+04         0.405                    0 0 0.25
0.411  0.705         0.607          0.609          0.87            6.1e+03          0.266                    0 0 0.5
0.546  0.647         0.613          0.598          0.89            9e+03            0.378                    0 0 0.25
0.724  0.618         0.579          0.536          0.76            4.65e+03         0.309                    0 0 0.25
0.961  0.606         0.604          0.498          1.01            1.67e+03         0.203                    0 0 0.25
1.27   0.568         0.448          0.489          0.84            788              0.166                    0 0 0.25
1.69   0.469         0.341          0.317          1.41            432              0.135                    0 0 0.25
2.09   0.328         0.195          0.146          1.00            83.7             0.067                    0 0 0.25
2.78   0.250         0.131          0.097          0.50            20.5             0.037                    0 0.071 0.5
3.69   0.228         0.110          0.082          0.24            7.14             0.026                    0 0.071 0.25

Peaks in that Monte Carlo, polymorph S271
spins  peak of m's variance (K)  maximum of smoothed C (K)  its height (k_B a spin)
288    0.16                      1.82                       1.25
1600   0.58                      1.95                       1.15
3136   0.44                      1.82                       1.35
peak of m's variance for 8 sets of couplings drawn from the fit's errors, each cooled through half as many temperatures, 288 spins (K): 0.45, 0.46, 0.25, 0.2, 0.2, 0.11, 0.24, 0.24
their standard deviation (K): 0.12
m at the lowest temperature (0.0701 K), from the smallest cell to the largest: 0.781, 0.752, 0.891
the largest cell's strongest wavevector at the 26 temperatures below the peak: 0 0 0.25 at 20; 0 0 0 at 5; 0 0 0.5 at 1
its highest m there: 0.892
m stays large well above the peak of its variance, so that peak may lie below the temperature at which the order is lost

The lowest order after its own relaxation in r²SCAN+U+D4, polymorph S271
state         atoms  volume (Å³ an atom)  space group  E (eV)         gap (eV)  moments (μB)
lowest order  36     33.015               P1           -139383.16556  2.642     Eu +6.94,+6.93,+6.94,+6.94



Our DFT code, the lowest of the runs with spin–orbit coupling, polymorph S271. Fully relativistic potentials give this energy a zero of its own.
Magnetization: |M| = 27.9035 μB,  M = (+4.2246, +5.5584, -27.0160) μB
E sigma→0 (E₀):  -139162.343969 eV
--- Hubbard shell moments (per corrected site; Tr N in electrons; μ in μ_B) ---
  shell 0 (Eu): Tr N=7.0065  μ_S=(+1.0536, +1.3862, -6.7377)  μ_L=(+0.0013, +0.0017, -0.0080)  μ=(+1.0549, +1.3879, -6.7457)
  shell 1 (Eu): Tr N=7.0064  μ_S=(+1.0535, +1.3862, -6.7373)  μ_L=(+0.0012, +0.0016, -0.0079)  μ=(+1.0547, +1.3878, -6.7452)
  shell 2 (Eu): Tr N=7.0067  μ_S=(+1.0534, +1.3860, -6.7367)  μ_L=(+0.0012, +0.0016, -0.0078)  μ=(+1.0546, +1.3876, -6.7445)
  shell 3 (Eu): Tr N=7.0062  μ_S=(+1.0534, +1.3859, -6.7362)  μ_L=(+0.0013, +0.0016, -0.0077)  μ=(+1.0547, +1.3875, -6.7439)



Our DFT code, high-frequency dielectric response in HSE06, polymorph S271
The run left the spins that it started with, so it sets no share of exact exchange, and the final method is HSE06+D4.

On the structure relaxed in HSE06+D4, polymorph S271 (36 atoms, P1, 32.554 Å³ an atom). The gaps are between the points of a coarse k-mesh, and so are upper limits
method and order        E (eV)         gap (eV)  net moment (μB)  moments (μB)
HSE06+D4, lowest order  -139084.54452  3.351     28.0             Eu +6.94,+6.94,+6.94,+6.94

The lowest order's own cell after that relaxation, and its moments over 0.3 μB, polymorph S271
a =   7.4641   0.0027  -0.0077  (Å; length 7.464)
b =   0.0475   7.5229   0.0134  (Å; length 7.523)
c =   1.7277   0.3104  20.8698  (Å; length 20.944)
element  fractional position   moment (μB)
Eu       0.9110 0.7677 0.4123  +6.94
Eu       0.4092 0.2672 0.4111  +6.93
Eu       0.7851 0.5204 0.9117  +6.94
Eu       0.3673 0.7602 0.5843  +6.94

Starting structure, polymorph S272, as r²SCAN+rVV10 relaxed it
atoms  volume (Å³ an atom)
36     32.538

Mean energy of the shell's filled levels (eV), polymorph S272, and the U at which r²SCAN+U meets HSE06: U in + (HSE06 − at U in) / (at U in + 1 − at U in)
element  measured from                       HSE06  at U in  at U in + 1  U (eV)
Eu       the mean of the filled Br p levels  3.044  2.463    1.961        2.84

Mean energy of the shell's filled levels (eV), polymorph S272, and the U at which r²SCAN+U meets HSE06: U in + (HSE06 − at U in) / (at U in + 1 − at U in)
element  measured from                       HSE06  at U in  at U in + 1  U (eV)
Eu       the mean of the filled Br p levels  3.044  3.041    2.541        2.83

U by element, polymorph S272. The U used comes from the state before the last search, as the mean over that element's sites, and the last column is how far it moves when recalculated in that search's lowest state
element  U used (eV)  from              change (eV)
Eu       2.84         matched to HSE06  -0.01

Occupation-matrix control in r²SCAN+U, polymorph S272, Eu with 7 electrons: 1 of 1 starts converged (its two orbital bases give 1 distinct high-spin filling), and the lowest 1 are listed
start                                              above lowest (eV an ion)  gap (eV)  moments (μB)
↑ x3 y3 z3 x(y2-z2) y(z2-x2) z(x2-y2) xyz, ↓ none  0.0000                    2.65      Eu |m| 6.93 to 6.94

The routes to the ground state at that U, polymorph S272. Each is named for its start, which the run is free to leave. The fillings tried have the nominal charge's count of electrons, or one within an electron of it. Where none of them beat the state that the search began with, an element's lowest filling is that state's
route                          E (eV)         gap (eV)  moments (μB)
lowest of all                  -139379.9426   2.648     Eu +6.93,+6.93,+6.93,+6.94
each element's lowest filling  -139379.9426   2.65      Eu +6.93,+6.93,+6.93,+6.94
Our code's search              -139379.9426   2.648     Eu +6.93,+6.93,+6.93,+6.94
U-ramping                      not converged            none

The state that goes on, after relaxation of the cell and atoms in r²SCAN+U+D4, polymorph S272
state      atoms  volume (Å³ an atom)  space group  E (eV)         gap (eV)  moments (μB)
filling 1  36     33.04                P1           -139383.16528  2.672     Eu +6.93,+6.93,+6.94,+6.94

The primitive cell to which the supercells and wavevectors below refer, and its spins, polymorph S272
a =   7.4829  -0.0010   0.0063  (Å; length 7.483)
b =   0.0373   7.5792  -0.0146  (Å; length 7.579)
c =   2.0256   3.4826  20.9673  (Å; length 21.351)
element  fractional position   moment (μB)
Eu       0.1580 0.9607 0.3414  +6.93
Eu       0.6618 0.4608 0.3401  +6.93
Eu       0.7111 0.0432 0.1681  +6.94
Eu       0.2957 0.9661 0.8409  +6.94

Collinear spin orders in r²SCAN+U, polymorph S272: the lowest 14 of 33, each against parallel spins in its own supercell (rows of the matrix on the primitive cell)
supercell    spins     above parallel (meV a primitive cell)  gap (eV)
100/010/002  uuuddddu  0.003                                  2.70
100/010/001  uuud      0.036                                  2.69
100/011/002  uudddduu  0.888                                  2.72
100/011/002  udddduuu  0.916                                  2.72
100/011/002  uududdud  0.918                                  2.72
101/010/002  udddduuu  0.925                                  2.72
100/010/002  duuudddd  0.926                                  2.69
101/010/002  udduduud  0.926                                  2.72
100/011/002  udduduud  0.945                                  2.72
101/010/002  uuuudddd  0.982                                  2.72
101/010/002  uuuddddu  0.983                                  2.72
101/011/002  ududdudu  1.250                                  2.72
101/011/002  uduududd  1.250                                  2.72
101/011/002  udddduuu  1.252                                  2.72

The order that is called the lowest from here on, polymorph S272
uuuu in 100/010/001

Heisenberg fit, E = −Σ J s·s′ over pairs of unit spins within 11.54 Å, polymorph S272: 33 orders, rms energy 1.301 meV, rms miss of an order that is left out 0.030 meV
pair   distance (Å)  pairs a cell  J (meV)         error (meV)
Eu–Eu  5.18–5.21     2             0.157           0.002
Eu–Eu  5.25–5.29     3             0.153           0.002
Eu–Eu  5.32–5.35     3             0.140           0.002
Eu–Eu  7.48–7.48     4             0.004           0.001
Eu–Eu  7.58–7.58     4             0.002           0.001
Eu–Eu  7.98–8.02     2             0.007           0.002
Eu–Eu  9.11–9.12     3             0.001           0.001
Eu–Eu  9.17–9.19     4             0.001           0.001
Eu–Eu  9.26–9.26     1             not determined
Eu–Eu  9.77–9.77     2             not determined
Eu–Eu  10.63–10.63   5             0.001           0.001
Eu–Eu  10.68–10.68   4             0.000           0.002
Eu–Eu  10.82–10.84   2             not determined
Eu–Eu  11.32–11.32   2             not determined

Our DFT code, HSE06, polymorph S272, the lowest order, run in supercell 100/010/002
Crystal: 72 atoms, lattice volume = 2378.862 Å³
Magnetization: 56.0000 μB (352.0000 up, 296.0000 down)
Absolute magnetization: 56.7784 μB (∫|ρ↑−ρ↓|, with the PAW one-centre terms)
E sigma→0 (E₀):  -278152.976513 eV

Our DFT code, HSE06, polymorph S272, a rival (uuuddddu in 100/010/002), run in supercell 100/010/002
Crystal: 72 atoms, lattice volume = 2378.862 Å³
Magnetization: 0.0000 μB (324.0000 up, 324.0000 down)
Absolute magnetization: 56.7778 μB (∫|ρ↑−ρ↓|, with the PAW one-centre terms)
E sigma→0 (E₀):  -278152.976512 eV

That rival above the lowest order, polymorph S272. It is the closest among the orders that fit one supercell with the lowest, kept their moments before the hybrid and differ from it in the fitted pairs' alignments. The hybrid's difference is rounded to a hundredth of a meV
functional  meV a primitive cell
r²SCAN+U    0.003
HSE06       0.000

Classical Monte Carlo on the fitted couplings, without anisotropy, polymorph S272. Those that aren't determined keep the damped fit's own values. The order parameter m is the root of the spins' share in their strongest wavevector, and the other columns are the largest cell's. χ is from the net moment's mean square with nothing subtracted, so in a cell with a net moment it grows with the cell
T (K)  m, 288 spins  m, 1600 spins  m, 3136 spins  C (k_B a spin)  χ (μB/T a spin)  net moment / saturation  wavevector
0.216  0.786         0.706          0.670          0.84            1.57e+04         0.311                    0 0 0.25
0.286  0.703         0.772          0.690          0.84            5.87e+03         0.218                    0 0 0.25
0.38   0.682         0.634          0.542          0.81            2e+04            0.474                    0 0 0
0.504  0.675         0.587          0.527          0.77            1.13e+04         0.409                    0 0 0.25
0.669  0.643         0.585          0.551          0.74            2.42e+03         0.192                    0 0 0.5
0.888  0.641         0.520          0.490          0.96            2.26e+03         0.230                    0 0 0.25
1.18   0.573         0.475          0.462          1.00            2.44e+03         0.284                    0 0 0.25
1.56   0.498         0.374          0.356          0.95            936              0.196                    0 0 0.25
2      0.359         0.224          0.169          1.12            126              0.078                    0 0 0.25
2.57   0.262         0.141          0.106          0.54            26.9             0.042                    0 0 0.25
3.41   0.234         0.113          0.084          0.29            9.82             0.030                    0 0 0.25

Peaks in that Monte Carlo, polymorph S272
spins  peak of m's variance (K)  maximum of smoothed C (K)  its height (k_B a spin)
288    0.44                      1.8                        1.25
1600   0.22                      1.68                       1.21
3136   0.69                      1.68                       1.36
peak of m's variance for 8 sets of couplings drawn from the fit's errors, each cooled through half as many temperatures, 288 spins (K): 0.2, 0.51, 0.71, 0.52, 0.19, 0.33, 0.71, 0.4
their standard deviation (K): 0.2
m at the lowest temperature (0.0696 K), from the smallest cell to the largest: 0.760, 0.789, 0.896
the largest cell's strongest wavevector at the 33 temperatures below the peak: 0 0 0 at 14; 0 0 0.25 at 13; 0 0 0.5 at 6
its highest m there: 0.896

The lowest order after its own relaxation in r²SCAN+U+D4, polymorph S272
state         atoms  volume (Å³ an atom)  space group  E (eV)         gap (eV)  moments (μB)
lowest order  36     33.04                P1           -139383.16528  2.672     Eu +6.93,+6.93,+6.94,+6.94


Our DFT code, the lowest of the runs with spin–orbit coupling, polymorph S272. Fully relativistic potentials give this energy a zero of its own.
Magnetization: |M| = 27.9035 μB,  M = (-0.7506, +2.5978, +27.7722) μB
E sigma→0 (E₀):  -139162.346286 eV
--- Hubbard shell moments (per corrected site; Tr N in electrons; μ in μ_B) ---
  shell 0 (Eu): Tr N=7.0063  μ_S=(-0.1872, +0.6478, +6.9259)  μ_L=(-0.0002, +0.0008, +0.0082)  μ=(-0.1874, +0.6487, +6.9341)
  shell 1 (Eu): Tr N=7.0065  μ_S=(-0.1872, +0.6479, +6.9260)  μ_L=(-0.0003, +0.0008, +0.0082)  μ=(-0.1874, +0.6486, +6.9342)
  shell 2 (Eu): Tr N=7.0063  μ_S=(-0.1871, +0.6477, +6.9248)  μ_L=(-0.0003, +0.0007, +0.0079)  μ=(-0.1875, +0.6485, +6.9327)
  shell 3 (Eu): Tr N=7.0068  μ_S=(-0.1872, +0.6478, +6.9253)  μ_L=(-0.0002, +0.0007, +0.0081)  μ=(-0.1873, +0.6485, +6.9334)



Our DFT code, high-frequency dielectric tensor by linear response in HSE06, polymorph S272, and the hybrid's share of exact exchange
  3.245    0.016   -0.013
  0.016    3.232    0.019
 -0.013    0.019    3.292
3 / trace = 3 / 9.770 = 0.307
Our DFT code warned that the k-mesh looks too coarse for this response.

On the structure relaxed in r2SCAN+EpsX+D4, polymorph S272 (36 atoms, P1, 32.828 Å³ an atom). The gaps are between the points of a coarse k-mesh, and so are upper limits
method and order              E (eV)         gap (eV)  net moment (μB)  moments (μB)
r2SCAN+EpsX+D4, lowest order  -139355.16679  5.291     28.0             Eu +6.96,+6.96,+6.96,+6.96
HSE06+D4, lowest order        -139084.5295   3.42      28.0             Eu +6.94,+6.94,+6.94,+6.94

The lowest order's own cell after that relaxation, and its moments over 0.3 μB, polymorph S272
a =   7.4660  -0.0018   0.0018  (Å; length 7.466)
b =   0.0365   7.5614  -0.0094  (Å; length 7.562)
c =   2.0078   3.4887  20.9302  (Å; length 21.314)
element  fractional position   moment (μB)
Eu       0.1589 0.9589 0.3414  +6.96
Eu       0.6628 0.4597 0.3403  +6.96
Eu       0.7110 0.0436 0.1680  +6.96
Eu       0.2952 0.9662 0.8408  +6.96
